# A search for the easiest hydrolysis for S267: BaEuZnBr6

Its self-consistent runs, the preliminary ones and those for corrections included. Energies and band edges depend on the cutoff and k-points, and different programs and functionals share no zero
| Program | Functional | Cutoff (eV) | Cell | Å³/atom | k-points | Energy (eV) | Pressure (GPa) | Largest force (eV/Å) |
| --- | --- | --- | --- | --- | --- | --- | --- | --- |
| VASP | r2scan+rvv10 (spin) | 500 | Ba4Br8 | 34.482 | 6 | −244.60674 |  | 0.0300 |
| VASP | r2scan+rvv10 | 600 | Ba4Br8 | 33.642 | 6 | −244.63728 | 0.013 | 0.0061 |
| VASP | r2scan+rvv10 | 600 | Ba4Br8 | 33.642 | 16 | −244.64336 | 0.026 | 0.0075 |
| VASP | r2scan+rvv10 (spin) | 500 | Eu8Br16 | 32.892 | 5 | −575.89400 |  | 0.0351 |
| VASP | r2scan+rvv10 (spin) | 600 | Eu8Br16 | 31.747 | 5 | −576.12667 | 0.029 | 0.0188 |
| VASP | r2scan+rvv10 (spin) | 500 | Eu8Br16 | 31.747 | 5 | −575.94021 |  | 0.0166 |
| VASP | r2scan+rvv10 (spin) | 500 | Eu8Br16 | 31.747 | 5 | −575.97480 |  | 0.0175 |
| VASP | r2scan+rvv10 (spin) | 500 | Eu8Br16 | 31.747 | 5 | −575.94201 |  | 0.0179 |
| VASP | r2scan+rvv10 (spin) | 500 | Eu8Br16 | 31.747 | 5 | −575.94443 |  | 0.0177 |
| VASP | r2scan+rvv10 (spin) | 500 | Eu8Br16 | 31.747 | 5 | −575.94286 |  | 0.0166 |
| VASP | r2scan+rvv10 (spin) | 600 | Eu8Br16 | 31.747 | 12 | −576.12794 | −0.003 | 0.0186 |
| VASP | r2scan+rvv10 (spin) | 500 | Zn16Br32 | 32.265 | 3 | −602.11630 |  | 0.0382 |
| VASP | r2scan+rvv10 | 600 | Zn16Br32 | 28.882 | 3 | −602.57816 | −0.003 | 0.0070 |
| VASP | r2scan+rvv10 | 600 | Zn16Br32 | 28.882 | 5 | −602.65018 | −0.055 | 0.0078 |
| VASP | r2scan+rvv10 (spin) | 500 | Eu4Br8 | 33.981 | 6 | −287.91172 |  | 0.0349 |
| VASP | r2scan+rvv10 (spin) | 600 | Eu4Br8 | 32.757 | 6 | −288.01059 | 0.040 | 0.0158 |
| VASP | r2scan+rvv10 (spin) | 500 | Eu4Br8 | 32.757 | 6 | −287.94440 |  | 0.0161 |
| VASP | r2scan+rvv10 (spin) | 500 | Eu4Br8 | 32.757 | 6 | −287.95065 |  | 0.0157 |
| VASP | r2scan+rvv10 (spin) | 500 | Eu4Br8 | 32.757 | 6 | −287.93960 |  | 0.0155 |
| VASP | r2scan+rvv10 (spin) | 500 | Eu4Br8 | 32.757 | 6 | −287.93954 |  | 0.0162 |
| VASP | r2scan+rvv10 (spin) | 500 | Eu8Br16 | 32.757 | 5 | −575.87692 |  | 0.0151 |
| VASP | r2scan+rvv10 (spin) | 500 | Eu4Br8 | 32.757 | 8 | −287.95217 |  | 0.0156 |
| VASP | r2scan+rvv10 (spin) | 500 | Eu8Br16 | 32.757 | 5 | −575.87026 |  | 0.0140 |
| VASP | r2scan+rvv10 (spin) | 500 | Eu4Br8 | 32.757 | 8 | −287.94984 |  | 0.0155 |
| VASP | r2scan+rvv10 (spin) | 600 | Eu4Br8 | 32.757 | 16 | −288.02961 | 0.004 | 0.0125 |
| VASP | r2scan+rvv10 (spin) | 500 | Ba4Zn4Br16 | 33.444 | 5 | −395.18723 |  | 0.0724 |
| VASP | r2scan+rvv10 | 600 | Ba4Zn4Br16 | 32.466 | 5 | −395.26262 | 0.011 | 0.0147 |
| VASP | r2scan+rvv10 | 600 | Ba4Zn4Br16 | 32.466 | 12 | −395.26318 | 0.044 | 0.0153 |
| VASP | r2scan+rvv10 | 600 | O1H2 | 650.000 | 1 | −15.06425 | −0.002 | 0.0013 |
| VASP | r2scan+rvv10 | 600 | O1H2 | 650.000 | 1 | −15.06426 | −0.002 | 0.0012 |
| VASP | r2scan+rvv10 | 600 | H1Br1 | 975.000 | 1 | −16.70240 | −0.000 | 0.0005 |
| VASP | r2scan+rvv10 (spin) | 500 | Br4H4O4Zn4 | 15.016 | 10 | −142.38981 |  | 0.1165 |
| VASP | r2scan+rvv10 | 600 | Br4H4O4Zn4 | 14.636 | 8 | −142.42932 | −0.007 | 0.0060 |
| VASP | r2scan+rvv10 | 600 | Br4H4O4Zn4 | 14.636 | 32 | −142.43125 | −0.005 | 0.0079 |
